# A search for the first reaction for F2-1: Al2ZnW3O13

Its self-consistent runs, the preliminary ones and those for corrections included. Energies and band edges depend on the cutoff and k-points, and different programs and functionals share no zero
| Program | Functional | Cutoff (eV) | Cell | Å³/atom | k-points | Energy (eV) | Pressure (GPa) | Largest force (eV/Å) |
| --- | --- | --- | --- | --- | --- | --- | --- | --- |
| VASP | r2scan+rvv10 (spin) | 500 | W8O24 | 13.453 | 10 | −637.95511 |  | 0.4422 |
| VASP | r2scan+rvv10 | 600 | W8O24 | 12.776 | 6 | −638.16616 | −0.119 | 0.0266 |
| VASP | r2scan+rvv10 | 600 | W8O24 | 12.776 | 26 | −638.22368 | −0.127 | 0.0668 |
| VASP | r2scan+rvv10 (spin) | 500 | Al4W2O12 | 9.630 | 9 | −254.64002 |  | 0.0987 |
| VASP | r2scan+rvv10 | 600 | Al4W2O12 | 9.557 | 6 | −254.68180 | −0.062 | 0.0104 |
| VASP | r2scan+rvv10 | 600 | Al4W2O12 | 9.557 | 24 | −254.68139 | −0.041 | 0.0110 |
| VASP | r2scan+rvv10 (spin) | 500 | Zn2W2O8 | 10.999 | 15 | −195.58660 |  | 0.2011 |
| VASP | r2scan+rvv10 | 600 | Zn2W2O8 | 10.852 | 14 | −195.61184 | 0.169 | 0.0097 |
| VASP | r2scan+rvv10 | 600 | Zn2W2O8 | 10.852 | 52 | −195.61154 | 0.136 | 0.0105 |
| VASP | r2scan+rvv10 | 600 | O1H2 | 650.000 | 1 | −15.06425 | −0.002 | 0.0013 |
| VASP | r2scan+rvv10 | 600 | O1H2 | 650.000 | 1 | −15.06427 | −0.002 | 0.0012 |
| VASP | r2scan+rvv10 (spin) | 500 | H24O12 | 7.553 | 6 | −189.25167 |  | 0.1471 |
| VASP | r2scan+rvv10 | 600 | H24O12 | 7.623 | 6 | −189.36414 | 0.038 | 0.0126 |
| VASP | r2scan+rvv10 | 600 | H24O12 | 7.623 | 16 | −189.36403 | −0.232 | 0.0126 |
| VASP | r2scan+rvv10 (spin) | 500 | H24O12 | 7.799 | 6 | −189.14530 |  | 0.1302 |
| VASP | r2scan+rvv10 | 600 | H24O12 | 7.701 | 6 | −189.29033 | 0.054 | 0.0072 |
| VASP | r2scan+rvv10 | 600 | H24O12 | 7.701 | 18 | −189.29000 | −0.189 | 0.0077 |
| VASP | r2scan+rvv10 (spin) | 500 | H8O4 | 6.227 | 12 | −63.04217 |  | 0.1829 |
| VASP | r2scan+rvv10 | 600 | H8O4 | 6.064 | 12 | −63.09340 | 0.126 | 0.0226 |
| VASP | r2scan+rvv10 | 600 | H8O4 | 6.064 | 40 | −63.09294 | −0.169 | 0.0225 |
| VASP | r2scan+rvv10 (spin) | 500 | Al4H4O8 | 7.366 | 18 | −127.34378 |  | 0.1773 |
| VASP | r2scan+rvv10 | 600 | Al4H4O8 | 7.278 | 12 | −127.36646 | 0.028 | 0.0210 |
| VASP | r2scan+rvv10 | 600 | Al4H4O8 | 7.278 | 42 | −127.36752 | 0.033 | 0.0212 |
